# Local structure and the atoms' vibrations: Cs15Na3Nb2V2AsPO24, polymorph S256

The nominal charges in Cs15Na3Nb2V2AsPO24 are Cs +1, Na +1, Nb +5, V +5, As +5, P +5 and O -2.

Local structure and the atoms' vibrations of polymorph S256: near contacts, from the learned potential's harmonic phonons
| Pair | Contacts in the primitive cell | Mean length (Å) | Static variance (Å²) | Thermal σ² at 20 K (Å²) | At 300 K | Range of lengths (Å) | Range of σ² at 300 K |
| --- | --- | --- | --- | --- | --- | --- | --- |
| Na–O | 12 | 2.319 | 0.0039 | 0.0063 | 0.0153 | 2.237 to 2.437 | 0.0097 to 0.0334 |
| P–O | 4 | 1.549 | 0.0000 | 0.0016 | 0.0017 | 1.547 to 1.555 | 0.0017 to 0.0017 |
| V–O | 8 | 1.724 | 0.0000 | 0.0018 | 0.0019 | 1.715 to 1.735 | 0.0019 to 0.0020 |
| As–O | 4 | 1.692 | 0.0000 | 0.0016 | 0.0017 | 1.690 to 1.695 | 0.0016 to 0.0017 |
| Nb–O | 8 | 1.851 | 0.0000 | 0.0017 | 0.0018 | 1.844 to 1.864 | 0.0018 to 0.0018 |
| Cs–O | 96 | 3.133 | 0.0294 | 0.0076 | 0.0365 | 2.849 to 3.523 | 0.0150 to 0.1695 |
| Cs–Na from 3.35 Å | 11 | 3.506 | 0.0127 | 0.0061 | 0.0275 | 3.345 to 3.720 | 0.0189 to 0.0442 |
| Cs–Na from 3.93 Å | 6 | 3.997 | 0.0016 | 0.0072 | 0.0402 | 3.930 to 4.042 | 0.0248 to 0.0518 |

The atoms' vibrations in S256, where β is the reduced partition function ratio for a nominal isotope one unit heavier than the element's mean mass
| Element | Kinetic energy at 300 K (meV) | Mean force constant (N/m) | 1000 ln β per mass unit at 300 K | At 600 K |
| --- | --- | --- | --- | --- |
| O | 53.22 | 218 | 32.86 | 9.29 |
| Na | 41.92 | 59 | 5.07 | 1.29 |
| P | 69.75 | 990 | 37.47 | 11.25 |
| V | 55.02 | 786 | 12.10 | 3.44 |
| As | 50.43 | 819 | 5.94 | 1.67 |
| Nb | 47.72 | 765 | 3.68 | 1.02 |
| Cs | 39.18 | 43 | 0.12 | 0.03 |

Limits and warnings
The motion is harmonic, so the peaks are symmetric. These values have no error bar of their own.
With the force constants interpolated between the supercell's own wave vectors, S256 has imaginary modes down to 0.31i THz, which are left out of any sum that meets them. At q = (0, 1/2, 0) in the conventional cell's reciprocal axes, interpolation gives 0.31i THz, and a supercell that holds that wave vector gives 0.21i THz. So the potential has a weak instability there, and values that hang on the lowest modes are unsure.
In S256 54% of the rms force at 600 K isn't harmonic, so its values at that temperature and above are rough.
For O in S256 43% of the rms force isn't harmonic at 300 K, so that element's motion is rough from there.
No separate long-range electric term is added to the phonons, so the splitting of longitudinal from transverse optical modes is missing at Γ and rough near it.
The Cs–O shell has no clear end, as the next distance after 3.523 Å is 3.597 Å.

Wall time and hardware
The phonons, the pair distributions and the neutron spectra together, in the learned potential, for S256 (48 atoms in the cell): 60 s on one H100 and 20 CPU cores, both shared with up to five other calculations.
